# A shear to the peak of the stress for S2: Pd2SCl6

Its self-consistent runs, the preliminary ones and those for corrections included. Energies and band edges depend on the cutoff and k-points, and different programs and functionals share no zero. A gap that is reported also takes in k-points off these meshes
| Program | Functional | Cutoff (eV) | Cell | Å³/atom | k-points | Energy (eV) | Band edges on its mesh (eV) | Pressure (GPa) | Largest force (eV/Å) |
| --- | --- | --- | --- | --- | --- | --- | --- | --- | --- |
| Our DFT code | r2scan+rvv10 | 500 | Pd4S2Cl12 | 24.728 | 14 | −42750.62428 | 3.8570 5.2011 | 0.000 | 0.0007 |
| Our DFT code | r2scan+rvv10 | 500 | Pd4S2Cl12 | 24.728 | 51 | −42750.62453 | 3.8478 5.1985 | 0.000 | 0.0014 |
| Our DFT code | r2scan+rvv10 | 500 | Pd4S2Cl12 | 24.728 | 19 | −42750.62391 | 3.8315 5.2061 | −0.010 | 0.0018 |
| Our DFT code | r2scan+rvv10 | 500 | Pd4S2Cl12 | 24.975 | 19 | −42750.62121 | 3.7263 5.1059 | −0.113 | 0.0012 |
| Our DFT code | r2scan+rvv10 | 500 | Pd4S2Cl12 | 24.975 | 19 | −42750.61989 | 3.7181 5.0848 | −0.139 | 0.0018 |
| Our DFT code | r2scan+rvv10 | 500 | Pd4S2Cl12 | 24.975 | 19 | −42750.61909 | 3.6993 5.0983 | −0.145 | 0.0017 |
| Our DFT code | r2scan+rvv10 | 500 | Pd4S2Cl12 | 24.728 | 19 | −42750.62312 | 3.8275 5.2034 | −0.023 | 0.0010 |
| Our DFT code | r2scan+rvv10 | 500 | Pd4S2Cl12 | 24.728 | 19 | −42750.62308 | 3.8395 5.2151 | −0.004 | 0.0019 |
| Our DFT code | r2scan+rvv10 | 500 | Pd4S2Cl12 | 24.710 | 19 | −42750.62397 | 3.8409 5.2125 | −0.002 | 0.0006 |
| Our DFT code | r2scan+rvv10 | 500 | Pd4S2Cl12 | 24.705 | 19 | −42750.62397 | 3.8435 5.2148 | −0.000 | 0.0011 |
| Our DFT code | r2scan+rvv10 | 500 | Pd4S2Cl12 | 24.636 | 19 | −42750.61634 | 3.8021 5.2519 | 0.019 | 0.0028 |
| Our DFT code | r2scan+rvv10 | 500 | Pd4S2Cl12 | 24.680 | 19 | −42750.61643 | 3.7788 5.2289 | −0.007 | 0.0006 |
| Our DFT code | r2scan+rvv10 | 500 | Pd4S2Cl12 | 24.672 | 19 | −42750.61646 | 3.7827 5.2327 | 0.001 | 0.0022 |
| Our DFT code | r2scan+rvv10 | 500 | Pd4S2Cl12 | 24.672 | 19 | −42750.61648 | 3.7838 5.2336 | 0.000 | 0.0010 |
| Our DFT code | r2scan+rvv10 | 500 | Pd4S2Cl12 | 24.627 | 19 | −42750.59265 | 3.7369 5.2653 | 0.043 | 0.0020 |
| Our DFT code | r2scan+rvv10 | 500 | Pd4S2Cl12 | 24.707 | 19 | −42750.59348 | 3.6969 5.2187 | −0.013 | 0.0015 |
| Our DFT code | r2scan+rvv10 | 500 | Pd4S2Cl12 | 24.685 | 19 | −42750.59352 | 3.7081 5.2294 | 0.000 | 0.0008 |
| Our DFT code | r2scan+rvv10 | 500 | Pd4S2Cl12 | 24.699 | 19 | −42750.56257 | 3.6883 5.2342 | 0.028 | 0.0007 |
| Our DFT code | r2scan+rvv10 | 500 | Pd4S2Cl12 | 24.733 | 19 | −42750.56329 | 3.6713 5.2116 | 0.002 | 0.0010 |
| Our DFT code | r2scan+rvv10 | 500 | Pd4S2Cl12 | 24.737 | 19 | −42750.56339 | 3.6698 5.2091 | −0.001 | 0.0011 |
| Our DFT code | r2scan+rvv10 | 500 | Pd4S2Cl12 | 24.786 | 19 | −42750.52723 | 3.6444 5.1898 | 0.025 | 0.0006 |
| Our DFT code | r2scan+rvv10 | 500 | Pd4S2Cl12 | 24.859 | 19 | −42750.52837 | 3.6122 5.1645 | −0.010 | 0.0025 |
| Our DFT code | r2scan+rvv10 | 500 | Pd4S2Cl12 | 24.874 | 19 | −42750.52870 | 3.6066 5.1624 | −0.009 | 0.0003 |
| Our DFT code | r2scan+rvv10 | 500 | Pd4S2Cl12 | 24.857 | 19 | −42750.52879 | 3.6145 5.1663 | −0.003 | 0.0009 |
| Our DFT code | r2scan+rvv10 | 500 | Pd4S2Cl12 | 24.852 | 19 | −42750.52879 | 3.6171 5.1680 | 0.001 | 0.0007 |
| Our DFT code | r2scan+rvv10 | 500 | Pd4S2Cl12 | 24.966 | 19 | −42750.48721 | 3.5620 5.1104 | 0.017 | 0.0017 |
| Our DFT code | r2scan+rvv10 | 500 | Pd4S2Cl12 | 25.011 | 19 | −42750.49190 | 3.5376 5.0886 | 0.002 | 0.0007 |
| Our DFT code | r2scan+rvv10 | 500 | Pd4S2Cl12 | 25.001 | 19 | −42750.49199 | 3.5421 5.0892 | 0.005 | 0.0004 |
| Our DFT code | r2scan+rvv10 | 500 | Pd4S2Cl12 | 24.998 | 19 | −42750.49181 | 3.5430 5.0870 | 0.000 | 0.0012 |
| Our DFT code | r2scan+rvv10 | 500 | Pd4S2Cl12 | 24.999 | 19 | −42750.49174 | 3.5423 5.0865 | −0.001 | 0.0015 |
| Our DFT code | r2scan+rvv10 | 500 | Pd4S2Cl12 | 24.794 | 19 | −42750.54678 | 3.6427 5.1902 | −0.004 | 0.0012 |
| Our DFT code | r2scan+rvv10 | 500 | Pd4S2Cl12 | 24.780 | 19 | −42750.54699 | 3.6500 5.1945 | 0.002 | 0.0009 |
| Our DFT code | r2scan+rvv10 | 500 | Pd4S2Cl12 | 24.782 | 19 | −42750.54707 | 3.6485 5.1930 | 0.002 | 0.0024 |
| Our DFT code | r2scan+rvv10 | 500 | Pd4S2Cl12 | 24.926 | 19 | −42750.50915 | 3.5821 5.1315 | 0.001 | 0.0011 |
| Our DFT code | r2scan+rvv10 | 500 | Pd4S2Cl12 | 24.935 | 19 | −42750.50919 | 3.5759 5.1271 | −0.000 | 0.0019 |
| Our DFT code | r2scan+rvv10 | 500 | Pd4S2Cl12 | 24.934 | 19 | −42750.50931 | 3.5773 5.1280 | −0.002 | 0.0004 |
| Our DFT code | r2scan+rvv10 | 500 | Pd4S2Cl12 | 24.932 | 19 | −42750.50932 | 3.5784 5.1289 | 0.001 | 0.0011 |
| Our DFT code | r2scan+rvv10 | 500 | Pd4S2Cl12 | 24.817 | 19 | −42750.53814 | 3.6326 5.1815 | −0.003 | 0.0022 |
| Our DFT code | r2scan+rvv10 | 500 | Pd4S2Cl12 | 24.892 | 19 | −42750.51895 | 3.5982 5.1494 | 0.003 | 0.0017 |
